# Phonons of CsPb2Cl5 in DFT: Cs6SrCaEuHg2PbCl18

Calculated with VASP (r²SCAN+rVV10) and phonopy.

## The displacements

| Run | Atom | Displacement (Å) | Energy above the undisplaced cell (meV) | Restoring force over displacement (eV/Å²) | Electronic steps |
| --- | --- | --- | --- | --- | --- |
| 1 | Cl 1 | 0.0088 −0.0088 0.0157 | 0.44 | 2.182 | 9 |
| 2 | Cl 9 | 0.0200 0.0000 0.0000 | 0.44 | 2.392 | 9 |
| 3 | Cl 9 | −0.0000 0.0000 0.0200 | 0.92 | 3.271 | 9 |
| 4 | Cs 41 | 0.0088 −0.0088 0.0157 | 0.42 | 2.080 | 9 |
| 5 | Pb 49 | 0.0149 0.0000 0.0133 | 1.24 | 3.841 | 9 |
| 6 | Cl 9 | −0.0200 0.0000 0.0000 | 0.52 | 2.403 | 9 |
| 7 | Cl 9 | 0.0000 −0.0000 −0.0200 | 0.40 | 3.389 | 9 |
| 8 | Pb 49 | −0.0149 −0.0000 −0.0133 | 0.28 | 3.713 | 9 |
| 9 | Cl 1 | −0.0088 0.0088 −0.0157 | 0.44 | 2.178 | 9 |
| 10 | Cs 41 | −0.0088 0.0088 −0.0157 | 0.42 | 2.086 | 9 |

## The run that the report quotes

```
DAV:   3    -0.143646917943E+04   -0.94285E-03   -0.38157E-02  1184   0.915E-01    0.269E+00
DAV:   4    -0.143647139751E+04   -0.22181E-02   -0.21379E-02  1032   0.560E-01    0.364E-01
DAV:   5    -0.143647188177E+04   -0.48426E-03   -0.23014E-03  1208   0.243E-01    0.739E-02
DAV:   6    -0.143647194299E+04   -0.61221E-04   -0.22546E-04  1232   0.535E-02    0.288E-02
DAV:   7    -0.143647197051E+04   -0.27518E-04   -0.32295E-05  1096   0.215E-02    0.148E-02
DAV:   8    -0.143647197439E+04   -0.38829E-05   -0.25233E-06   512   0.717E-03    0.343E-03
DAV:   9    -0.143647197533E+04   -0.93831E-06   -0.11609E-06   448   0.679E-03
   1 F= -.14364720E+04 E0= -.14364720E+04  d E =-.270748E-29
```

```
  FREE ENERGIE OF THE ION-ELECTRON SYSTEM (eV)
  ---------------------------------------------------
  free  energy   TOTEN  =     -1436.47197533 eV

  energy  without entropy=    -1436.47197533  energy(sigma->0) =    -1436.47197533
 POSITION                                       TOTAL-FORCE (eV/Angst)
 -----------------------------------------------------------------------------------
      4.04424     -4.04424      0.00000        -0.000317      0.000154     -0.000670
      4.04424      4.04424      0.00000         0.000284     -0.000103     -0.000109
     -0.00000      0.00000      7.24720        -0.002128      0.003893     -0.000467
      8.08848      0.00000      7.24720        -0.000899     -0.001846      0.000416
      0.00000      0.00000      0.00000         0.000154     -0.000317     -0.000670
      8.08848      0.00000      0.00000        -0.000103      0.000284     -0.000109
      4.04424     -4.04424      7.24720         0.003893     -0.002128     -0.000467
      4.04424      4.04424      7.24720        -0.001846     -0.000899      0.000416
      9.32729      5.28305      9.07484        -0.013461     -0.013461      0.054765
      9.32729     -2.80543      9.09484         0.001661      0.001661     -0.012162
     13.37153      1.23881      1.84764         0.001613      0.001613     -0.013886
      5.28305      1.23881      1.84764         0.001898      0.001898     -0.013726
      2.80543      1.23881      9.09484        -0.002297      0.001856     -0.010260
     10.89391      1.23881      9.09484        -0.000795      0.002222     -0.010397
      6.84967     -2.80543      1.84764        -0.001924      0.001859     -0.013726
      6.84967      5.28305      1.84764        -0.001553      0.001659     -0.014111
     13.37153     -1.23881      9.09484         0.002222     -0.000795     -0.010397
      5.28305     -1.23881      9.09484         0.001856     -0.002297     -0.010260
      9.32729      2.80543      1.84764         0.001659     -0.001553     -0.014111
      9.32729     -5.28305      1.84764         0.001859     -0.001924     -0.013726
      6.84967     -5.28305      9.09484        -0.001987     -0.001987     -0.010993
      6.84967      2.80543      9.09484         0.000707      0.000707     -0.009772
      2.80543     -1.23881      1.84764        -0.001952     -0.001952     -0.014287
     10.89391     -1.23881      1.84764        -0.001567     -0.001567     -0.013653
     13.37153      1.23881     12.64676         0.001946      0.001946      0.011937
      5.28305      1.23881     12.64676         0.001547      0.001547      0.012994
      9.32729      5.28305      5.39956         0.001425      0.001425      0.004662
      9.32729     -2.80543      5.39956         0.001814      0.001814      0.012946
      6.84967     -2.80543     12.64676        -0.002360      0.001390      0.012511
      6.84967      5.28305     12.64676        -0.000546      0.001659      0.011364
      2.80543      1.23881      5.39956        -0.001927      0.006576      0.011119
     10.89391      1.23881      5.39956         0.000576     -0.000084      0.011224
      9.32729      2.80543     12.64676         0.001659     -0.000546      0.011364
      9.32729     -5.28305     12.64676         0.001390     -0.002360      0.012511
     13.37153     -1.23881      5.39956        -0.000084      0.000576      0.011224
      5.28305     -1.23881      5.39956         0.006576     -0.001927      0.011119
      2.80543     -1.23881     12.64676        -0.002575     -0.002575      0.009742
     10.89391     -1.23881     12.64676        -0.001438     -0.001438      0.013083
      6.84967     -5.28305      5.39956        -0.001713     -0.001713      0.012726
      6.84967      2.80543      5.39956        -0.002321     -0.002321      0.012689
     -0.00000      0.00000     10.87080         0.000347     -0.000953     -0.001889
      8.08848      0.00000     10.87080        -0.000088     -0.000492     -0.000624
      4.04424     -4.04424      3.62360        -0.000396      0.000367      0.001339
      4.04424      4.04424      3.62360         0.000072     -0.000207      0.000994
      4.04424     -4.04424     10.87080        -0.000953      0.000347     -0.001889
      4.04424      4.04424     10.87080        -0.000492     -0.000088     -0.000624
     -0.00000      0.00000      3.62360         0.000367     -0.000396      0.001339
      8.08848      0.00000      3.62360        -0.000207      0.000072      0.000994
      5.37948     -1.33524      0.00000        -0.031239      0.032316      0.001356
     13.46796     -1.33524      0.00000        -0.033121      0.032520      0.001687
      9.42372     -5.37948      7.24720        -0.031145      0.031389     -0.002067
      9.42372      2.70900      7.24720        -0.033311      0.027006     -0.010284
      6.75324     -5.37948      0.00000         0.032522      0.032522      0.001162
      6.75324      2.70900      0.00000         0.031591      0.031591      0.001390
      2.70900     -1.33524      7.24720         0.050424      0.050424     -0.031516
     10.79748     -1.33524      7.24720         0.032202      0.032202     -0.001387
      9.42372      5.37948      0.00000        -0.032497     -0.032497      0.003328
      9.42372     -2.70900      0.00000        -0.031994     -0.031994      0.000636
     13.46796      1.33524      7.24720        -0.032232     -0.032232     -0.002021
      5.37948      1.33524      7.24720        -0.034025     -0.034025     -0.003469
     10.79748      1.33524      0.00000         0.032520     -0.033121      0.001687
      2.70900      1.33524      0.00000         0.032316     -0.031239      0.001356
      6.75324      5.37948      7.24720         0.027006     -0.033311     -0.010284
      6.75324     -2.70900      7.24720         0.031389     -0.031145     -0.002067
 -----------------------------------------------------------------------------------
    total drift:                                0.000178      0.000178     -0.000946
```

## Frequencies at the wave vectors that the supercell holds, in THz

(0.000, 0.000, 0.500): 0.59 0.59 0.98 1.11 1.14 1.20 1.20 1.45 1.45 1.46 1.46 1.85 1.90 1.97 1.97 2.13 2.13 2.15 2.29 2.33 2.62 2.96 2.96 3.12 3.45 3.47 3.51 3.51 3.57 3.57 3.64 3.67 3.91 4.25 4.34 4.34 4.58 4.71 4.96 4.96 5.06 5.06 5.13 6.08 6.13 6.13 6.64 6.76

(0.500, 0.500, 0.500): 0.85 0.93 0.97 0.97 1.04 1.10 1.14 1.21 1.38 1.43 1.72 1.76 1.92 2.09 2.09 2.18 2.29 2.34 2.43 2.47 2.67 2.71 3.08 3.14 3.18 3.40 3.47 3.63 3.70 3.78 3.84 4.00 4.13 4.19 4.37 4.56 4.58 4.97 4.97 5.05 5.24 5.30 5.56 5.60 5.61 5.83 6.67 6.84

Further known sources of error: the mesh of k-points or wave vectors.
